# A search for the voltage window for S1: TiBe2Se3O10

Its self-consistent runs, the preliminary ones and those for corrections included. Energies and band edges depend on the cutoff and k-points, and different programs and functionals share no zero
| Program | Functional | Cutoff (eV) | Cell | Å³/atom | k-points | Energy (eV) | Pressure (GPa) | Largest force (eV/Å) |
| --- | --- | --- | --- | --- | --- | --- | --- | --- |
| VASP | r2scan+rvv10 (spin) | 500 | Be2O2 | 6.847 | 24 | −32.26271 |  | 0.0221 |
| VASP | r2scan+rvv10 | 600 | Be2O2 | 6.851 | 21 | −32.26701 | −0.002 | 0.0005 |
| VASP | r2scan+rvv10 | 600 | Be2O2 | 6.851 | 64 | −32.26726 | −0.002 | 0.0002 |
| VASP | r2scan+rvv10 (spin) | 500 | Be8Se8O24 | 12.092 | 8 | −353.24412 |  | 0.1987 |
| VASP | r2scan+rvv10 | 600 | Be8Se8O24 | 11.715 | 5 | −353.33389 | −0.006 | 0.0096 |
| VASP | r2scan+rvv10 | 600 | Be8Se8O24 | 11.715 | 16 | −353.33466 | −0.020 | 0.0093 |
| VASP | r2scan+rvv10 (spin) | 500 | Ti2Se4O12 | 14.194 | 9 | −185.84056 |  | 0.1159 |
| VASP | r2scan+rvv10 | 600 | Ti2Se4O12 | 13.740 | 7 | −185.91807 | 0.040 | 0.0186 |
| VASP | r2scan+rvv10 | 600 | Ti2Se4O12 | 13.740 | 32 | −185.92075 | 0.084 | 0.0210 |
| VASP | r2scan+rvv10 (spin) | 500 | Li8Se4O12 | 13.135 | 8 | −199.61463 |  | 0.1612 |
| VASP | r2scan+rvv10 | 600 | Li8Se4O12 | 12.034 | 6 | −199.80650 | 0.090 | 0.0162 |
| VASP | r2scan+rvv10 | 600 | Li8Se4O12 | 12.041 | 6 | −199.80847 | −0.021 | 0.0264 |
| VASP | r2scan+rvv10 | 600 | Li8Se4O12 | 12.041 | 27 | −199.80862 | −0.047 | 0.0262 |
| VASP | r2scan+rvv10 (spin) | 500 | Li16Se16O40 | 14.426 | 5 | −622.95785 |  | 0.2111 |
| VASP | r2scan+rvv10 | 600 | Li16Se16O40 | 13.284 | 4 | −623.42455 | 0.043 | 0.0236 |
| VASP | r2scan+rvv10 | 600 | Li16Se16O40 | 13.284 | 10 | −623.42461 | 0.013 | 0.0214 |
